# Powder patterns and thermal motion: Zn5Fe5Co5Br24O3, polymorph S533

DFT here is VASP in r²SCAN+rVV10.

The nominal charges in Zn5Fe5Co5Br24O3 are Zn +2, Fe +2, Co +2, Br -1 and O -2.

Conventional cell of polymorph S533 at 300 K, from DFT's static cell and the learned potential's expansion by zero-point and thermal motion together
| Space group | a (Å) | b | c | α (°) | β | γ |
| --- | --- | --- | --- | --- | --- | --- |
| P1 | 6.472 | 6.491 | 27.902 | 85.8 | 87.8 | 60.3 |

Its highest X-ray peaks from 2θ = 3.1° to 70°, simulated for a wavelength of 1.5406 Å and lines 0.12° wide, each given by the reflection that adds the most at its top
| h k l | d (Å) | 2θ (°) | Peak's height (highest = 100) |
| --- | --- | --- | --- |
| 0 0 4 | 6.957 | 12.71 | 86 |
| 0 0 5 | 5.566 | 15.91 | 55 |
| 1 2 5 | 2.891 | 30.91 | 55 |
| −1 1 5 | 2.851 | 31.36 | 100 |
| −1 1 6 | 2.706 | 33.07 | 38 |
| 3 0 0 | 1.874 | 48.55 | 38 |

Mean square displacements in S533 at 300 K, in the learned potential (Å²)
| O | Fe | Co | Zn | Br |
| --- | --- | --- | --- | --- |
| 0.0160 | 0.0172 | 0.0157 | 0.0193 | 0.0167 |

Limits and warnings
Texture, absorption, anomalous scattering and diffuse scattering are left out.
The peaks' angles have no error bar, since the learned potential's relaxed structure is too far from DFT's for their lines to be compared.
The neutron pattern is the nuclei's alone, with no magnetic lines.
For these phonons DFT's structure of S533 was relaxed afresh in the learned potential, which changed it by 0.4% in volume and up to 0.60 Å in an atom's place. Only the thermal motion and expansion come from the result, which can differ from the search's structure too.
In S533 43% of the rms force at 600 K isn't harmonic, so its values at that temperature and above are rough.
No separate long-range electric term is added to the phonons, so the splitting of longitudinal from transverse optical modes is missing at Γ and rough near it.
Fluorescence from Co and Fe would raise the background at this wavelength (copper Kα₁).
